# A pull to the peak of the stress for F1-1: Cs3K4Hg9Au2Cl27

Its self-consistent runs, the preliminary ones and those for corrections included. Energies and band edges depend on the cutoff and k-points, and different programs and functionals share no zero. A gap that is reported also takes in k-points off these meshes
| Program | Functional | Cutoff (eV) | Cell | Å³/atom | k-points | Energy (eV) | Band edges on its mesh (eV) | Pressure (GPa) | Largest force (eV/Å) |
| --- | --- | --- | --- | --- | --- | --- | --- | --- | --- |
| Our DFT code | r2scan+rvv10 | 500 | Cs3K4Hg9Au2Cl27 | 28.771 | 7 | −203253.09477 | 3.3095 6.0015 | 0.000 | 0.0047 |
| Our DFT code | r2scan+rvv10 | 500 | Cs3K4Hg9Au2Cl27 | 28.771 | 19 | −203253.09491 | 3.3103 6.0015 | 0.000 | 0.0048 |
| Our DFT code | r2scan+rvv10 | 500 | Cs3K4Hg9Au2Cl27 | 28.896 | 7 | −203253.08731 | 3.2629 5.9589 | −0.067 | 0.0004 |
| Our DFT code | r2scan+rvv10 | 500 | Cs3K4Hg9Au2Cl27 | 29.186 | 7 | −203253.07565 | 3.1561 5.8564 | −0.247 | 0.0007 |
| Our DFT code | r2scan+rvv10 | 500 | Cs3K4Hg9Au2Cl27 | 29.186 | 7 | −203253.07674 | 3.1489 5.8628 | −0.217 | 0.0004 |
| Our DFT code | r2scan+rvv10 | 500 | Cs3K4Hg9Au2Cl27 | 28.895 | 7 | −203253.07933 | 3.2662 5.9501 | −0.061 | 0.0007 |
| Our DFT code | r2scan+rvv10 | 500 | Cs3K4Hg9Au2Cl27 | 28.895 | 7 | −203253.08498 | 3.2630 5.9639 | −0.044 | 0.0008 |
| Our DFT code | r2scan+rvv10 | 500 | Cs3K4Hg9Au2Cl27 | 28.895 | 7 | −203253.08172 | 3.2525 5.9679 | −0.068 | 0.0005 |
| Our DFT code | r2scan+rvv10 | 500 | Cs3K4Hg9Au2Cl27 | 28.878 | 7 | −203253.08782 | 3.2719 5.9652 | −0.055 | 0.0017 |
| Our DFT code | r2scan+rvv10 | 500 | Cs3K4Hg9Au2Cl27 | 29.179 | 7 | −203252.99610 | 3.1741 5.8656 | −0.189 | 0.0011 |
| Our DFT code | r2scan+rvv10 | 500 | Cs3K4Hg9Au2Cl27 | 29.198 | 7 | −203252.99625 | 3.1679 5.8588 | −0.196 | 0.0010 |
| Our DFT code | r2scan+rvv10 | 500 | Cs3K4Hg9Au2Cl27 | 29.580 | 7 | −203252.74273 | 3.0759 5.7418 | −0.326 | 0.0006 |
| Our DFT code | r2scan+rvv10 | 500 | Cs3K4Hg9Au2Cl27 | 29.614 | 7 | −203252.74350 | 3.0635 5.7308 | −0.338 | 0.0005 |
| Our DFT code | r2scan+rvv10 | 500 | Cs3K4Hg9Au2Cl27 | 29.983 | 7 | −203252.39750 | 2.9721 5.6369 | −0.392 | 0.0009 |
| Our DFT code | r2scan+rvv10 | 500 | Cs3K4Hg9Au2Cl27 | 30.041 | 7 | −203252.39847 | 2.9496 5.6163 | −0.415 | 0.0010 |
| Our DFT code | r2scan+rvv10 | 500 | Cs3K4Hg9Au2Cl27 | 30.426 | 7 | −203252.01604 | 2.8392 5.5522 | −0.404 | 0.0004 |
| Our DFT code | r2scan+rvv10 | 500 | Cs3K4Hg9Au2Cl27 | 30.531 | 7 | −203252.02534 | 2.8067 5.5217 | −0.454 | 0.0010 |
| Our DFT code | r2scan+rvv10 | 500 | Cs3K4Hg9Au2Cl27 | 30.582 | 7 | −203252.03495 | 2.7877 5.5180 | −0.473 | 0.0007 |
| Our DFT code | r2scan+rvv10 | 500 | Cs3K4Hg9Au2Cl27 | 30.544 | 7 | −203252.03713 | 2.7963 5.5356 | −0.452 | 0.0006 |
| Our DFT code | r2scan+rvv10 | 500 | Cs3K4Hg9Au2Cl27 | 30.493 | 7 | −203252.03750 | 2.8107 5.5534 | −0.428 | 0.0009 |
| Our DFT code | r2scan+rvv10 | 500 | Cs3K4Hg9Au2Cl27 | 30.870 | 7 | −203251.67336 | 2.7195 5.4727 | −0.343 | 0.0012 |
| Our DFT code | r2scan+rvv10 | 500 | Cs3K4Hg9Au2Cl27 | 30.993 | 7 | −203251.67913 | 2.6811 5.4249 | −0.405 | 0.0004 |
| Our DFT code | r2scan+rvv10 | 500 | Cs3K4Hg9Au2Cl27 | 31.014 | 7 | −203251.68193 | 2.6829 5.4077 | −0.416 | 0.0009 |
| Our DFT code | r2scan+rvv10 | 500 | Cs3K4Hg9Au2Cl27 | 30.960 | 7 | −203251.68235 | 2.7077 5.4193 | −0.386 | 0.0004 |
| Our DFT code | r2scan+rvv10 | 500 | Cs3K4Hg9Au2Cl27 | 30.947 | 7 | −203251.68337 | 2.7113 5.4267 | −0.379 | 0.0006 |
| Our DFT code | r2scan+rvv10 | 500 | Cs3K4Hg9Au2Cl27 | 30.942 | 7 | −203251.68383 | 2.7162 5.4298 | −0.375 | 0.0014 |
| Our DFT code | r2scan+rvv10 | 500 | Cs3K4Hg9Au2Cl27 | 30.725 | 7 | −203251.85400 | 2.7577 5.4929 | −0.401 | 0.0005 |
| Our DFT code | r2scan+rvv10 | 500 | Cs3K4Hg9Au2Cl27 | 30.730 | 7 | −203251.85427 | 2.7626 5.4908 | −0.402 | 0.0006 |
| Our DFT code | r2scan+rvv10 | 500 | Cs3K4Hg9Au2Cl27 | 30.614 | 7 | −203251.94407 | 2.7784 5.5227 | −0.416 | 0.0007 |
